# Thermoelectric transport: Na3Hg2HN6O19, polymorph S4

The nominal charges in Na3Hg2HN6O19 are Na +1, Hg +2, H +1, N +5 and O -2.

Seebeck coefficient from the bands alone at 300 K, by net doping, for S4 with a gap of 6.82 eV, in μV/K (VASP, r²SCAN without spin–orbit coupling; BoltzTraP2; ± is the largest change with a tenth of the k-points left out)
| State | Carriers | 10¹⁸ per cm³ | 10¹⁹ | 10²⁰ | 10¹⁹, with the rate following the density of states |
| --- | --- | --- | --- | --- | --- |
| S4 | electrons (too heavy for band transport) | −698 | −500 ± 1 | −300 | −468 |

Flat bands
The holes of S4 have a mass over 30, so a band's Seebeck coefficient doesn't apply to them.

No power factor or zT
Neither is given for holes and electrons, since their scattering wasn't calculated.
